# Phonons of Th6Mn23 in DFT: ThMn3Re2

Calculated with VASP (r²SCAN+rVV10) and phonopy.

## The displacements

| Run | Atom | Displacement (Å) | Energy above the undisplaced cell (meV) | Restoring force over displacement (eV/Å²) | Electronic steps |
| --- | --- | --- | --- | --- | --- |
| 1 | Th 1 | 0.0141 0.0000 0.0141 | 1.05 | 4.223 | 32 |
| 2 | Mn 7 | 0.0000 0.0141 0.0141 | 1.15 | 5.663 | 31 |
| 3 | Mn 8 | 0.0141 0.0000 0.0141 | 1.25 | 6.133 | 33 |
| 4 | Mn 14 | 0.0141 0.0141 0.0000 | 0.67 | 4.674 | 32 |
| 5 | Mn 22 | 0.0141 0.0141 0.0000 | 1.10 | 4.268 | 32 |
| 6 | Th 1 | −0.0141 0.0000 −0.0141 | 0.72 | 4.323 | 31 |
| 7 | Mn 14 | −0.0141 −0.0141 0.0000 | 1.23 | 4.435 | 34 |
| 8 | Mn 22 | −0.0141 −0.0141 0.0000 | 0.64 | 4.118 | 34 |
| 9 | Mn 7 | 0.0000 −0.0141 −0.0141 | 1.15 | 5.628 | 31 |
| 10 | Mn 8 | −0.0141 0.0000 −0.0141 | 1.25 | 6.126 | 34 |

## The run that the report quotes

```
DAV:  27    -0.804587674718E+03   -0.65610E-05   -0.77062E-05 69192   0.657E-02    0.325E-02
DAV:  28    -0.804587668773E+03    0.59447E-05   -0.42638E-05 63760   0.451E-02    0.141E-02
DAV:  29    -0.804587658066E+03    0.10707E-04   -0.18823E-05 47376   0.327E-02    0.775E-03
DAV:  30    -0.804587658049E+03    0.17695E-07   -0.96334E-06 36168   0.231E-02    0.451E-03
DAV:  31    -0.804587660731E+03   -0.26821E-05   -0.55869E-06 33440   0.174E-02    0.414E-03
DAV:  32    -0.804587658954E+03    0.17773E-05   -0.26847E-06 31112   0.153E-02    0.325E-03
DAV:  33    -0.804587659689E+03   -0.73558E-06   -0.16718E-06 31224   0.119E-02
   1 F= -.80458766E+03 E0= -.80451285E+03  d E =-.149622E+00  mag=    76.3057
```

```
  FREE ENERGIE OF THE ION-ELECTRON SYSTEM (eV)
  ---------------------------------------------------
  free  energy   TOTEN  =      -804.58765969 eV

  energy  without entropy=     -804.43803805  energy(sigma->0) =     -804.51284887
 POSITION                                       TOTAL-FORCE (eV/Angst)
 -----------------------------------------------------------------------------------
      0.00000      0.00000      0.00000        -0.000413     -0.001767      0.000379
      6.44882      3.21734      3.23148        -0.123887      0.003599     -0.049577
      3.21734      6.43468      3.21734         0.002541      0.001173      0.000029
      3.21734      0.00000      3.21734         0.000804     -0.001721      0.000620
      0.00000      3.21734      3.21734         0.009313     -0.000013      0.003189
      3.21734      3.21734      0.00000         0.008061      0.001148      0.000175
      3.21734      3.21734      6.43468        -0.004712      0.000526      0.003123
      8.03850      8.03850     11.26554         0.022413      0.001098     -0.002109
      1.60382      4.83085      4.83085         0.006474     -0.010783     -0.010924
      4.83085      1.60382      4.83085        -0.007354      0.006923     -0.007083
      1.60382      1.60382      1.60382         0.007793      0.007854      0.007851
      8.03850     11.26554      8.03850         0.010000     -0.011399      0.010589
     11.26554     11.26554     11.26554        -0.009550     -0.009697     -0.010052
     11.26554      8.03850      8.03850        -0.011335      0.006838      0.006611
      4.83085      4.83085      1.60382         0.003870     -0.015111      0.015067
     10.62819     10.62819      8.67584        -0.009750     -0.007125      0.007462
      4.19352      2.24116      2.24116         0.023711      0.020196      0.022342
      2.24116      4.19352      2.24116         0.009695     -0.007344      0.008436
      4.19352      4.19352      4.19352         0.001182     -0.014813     -0.012766
     10.62819      8.67584     10.62819        -0.007355      0.009364     -0.009031
      8.67584      8.67584      8.67584         0.018721      0.002356      0.003878
      8.67584     10.62819     10.62819         0.043095      0.004292      0.005643
      2.24116      2.24116      4.19352         0.007399      0.009913     -0.008873
      3.56560      6.43468      6.43468        -0.002825      0.000702     -0.000866
      6.43468      9.30376      6.43468         0.000651      0.002129      0.009372
      6.43468      3.56560      6.43468         0.000491     -0.000259      0.009854
      6.43468      6.43468      3.56560         0.000699      0.000499     -0.002279
      6.43468      6.43468      9.30376         0.000470      0.000884      0.000085
      9.30376      6.43468      6.43468        -0.000202      0.000538     -0.001144
 -----------------------------------------------------------------------------------
    total drift:                               -0.000086     -0.000752      0.000376
```

## Frequencies at the wave vectors that the supercell holds, in THz
